# Phonons of SeO2 in DFT: YbVPSe2NO13

Calculated with VASP (r²SCAN+rVV10) and phonopy.

## The displacements

| Run | Atom | Displacement (Å) | Energy above the undisplaced cell (meV) | Restoring force over displacement (eV/Å²) | Electronic steps |
| --- | --- | --- | --- | --- | --- |
| 1 | O 1 | 0.0127 0.0000 0.0155 | 2.96 | 4.923 | 10 |
| 2 | O 1 | −0.0141 0.0141 0.0000 | 4.03 | 15.530 | 10 |
| 3 | O 33 | 0.0127 0.0000 0.0155 | 6.24 | 22.434 | 10 |
| 4 | O 33 | −0.0141 −0.0141 0.0000 | 3.74 | 9.555 | 10 |
| 5 | Se 65 | 0.0127 0.0000 0.0155 | 5.89 | 20.705 | 10 |
| 6 | Se 65 | −0.0141 0.0141 0.0000 | 7.62 | 33.842 | 10 |
| 7 | O 1 | −0.0127 0.0000 −0.0155 | 2.64 | 4.871 | 10 |
| 8 | O 1 | 0.0141 −0.0141 0.0000 | 4.02 | 15.924 | 10 |
| 9 | O 33 | −0.0127 0.0000 −0.0155 | 6.07 | 20.955 | 10 |
| 10 | Se 65 | −0.0127 0.0000 −0.0155 | 6.45 | 22.828 | 10 |
| 11 | Se 65 | 0.0141 −0.0141 0.0000 | 7.45 | 32.700 | 10 |
| 12 | O 33 | 0.0141 0.0141 0.0000 | 3.72 | 9.551 | 10 |

## The run that the report quotes

```
DAV:   4    -0.894543330891E+03   -0.13206E-02   -0.36703E-02  1152   0.816E-01    0.330E-01
DAV:   5    -0.894542075542E+03    0.12553E-02   -0.59893E-03  1120   0.304E-01    0.605E-02
DAV:   6    -0.894542307814E+03   -0.23227E-03   -0.18796E-03  1088   0.105E-01    0.606E-02
DAV:   7    -0.894542296560E+03    0.11254E-04   -0.11144E-04  1168   0.440E-02    0.381E-02
DAV:   8    -0.894542313069E+03   -0.16509E-04   -0.69820E-05  1152   0.311E-02    0.112E-02
DAV:   9    -0.894542316588E+03   -0.35193E-05   -0.12636E-05   680   0.125E-02    0.447E-03
DAV:  10    -0.894542316696E+03   -0.10760E-06   -0.41841E-06   536   0.511E-03
   1 F= -.89454232E+03 E0= -.89454232E+03  d E =-.170811E-28
```

```
  FREE ENERGIE OF THE ION-ELECTRON SYSTEM (eV)
  ---------------------------------------------------
  free  energy   TOTEN  =      -894.54231670 eV

  energy  without entropy=     -894.54231670  energy(sigma->0) =     -894.54231670
 POSITION                                       TOTAL-FORCE (eV/Angst)
 -----------------------------------------------------------------------------------
     -9.70185      0.49145      2.53232        -0.010832     -0.016010      0.000000
     -9.70185      0.49145      7.59697        -0.012811     -0.013675      0.001440
     -1.42333      0.49145      2.53232        -0.018621      0.473029      0.000000
     -1.42333      0.49145      7.59697        -0.012811     -0.013675     -0.001440
     -6.85518     -0.49145      2.53232         0.013092      0.012587      0.000000
     -6.85518     -0.49145      7.59697         0.012000      0.015034     -0.001833
      1.42333     -0.49145      2.53232         0.011516      0.027140      0.000000
      1.42333     -0.49145      7.59697         0.012000      0.015034      0.001833
     -7.78707     -6.85518      0.00000        -0.017751      0.012096      0.001436
      0.49145      1.42333      5.06464        -0.017751      0.012096     -0.001436
     -7.78707      1.42333      0.00000        -0.010955      0.010864     -0.000606
     -7.78707      1.42333      5.06464        -0.010955      0.010864      0.000606
     -8.76997      6.85518      0.00000         0.023020     -0.009933     -0.014895
     -0.49145     -1.42333      5.06464         0.023020     -0.009933      0.014895
     -8.76997     -1.42333      0.00000         0.014174     -0.011796     -0.000113
     -8.76997     -1.42333      5.06464         0.014174     -0.011796      0.000113
    -11.92633      2.71593      0.00000        -0.013195     -0.010709     -0.001758
     -3.64781     -5.56259      5.06464        -0.013195     -0.010709      0.001758
     -3.64781      2.71593      0.00000        -0.010685     -0.012910      0.000643
     -3.64781      2.71593      5.06464        -0.010685     -0.012910     -0.000643
     -2.71593     -3.64781      2.53232         0.007726     -0.026912      0.000000
     -2.71593     -3.64781      7.59697         0.011659     -0.011756     -0.002060
     -2.71593      4.63071      2.53232         0.012604     -0.015946      0.000000
     -2.71593      4.63071      7.59697         0.011659     -0.011756      0.002060
     -5.56259     -4.63071      2.53232        -0.012594      0.016152      0.000000
     -5.56259     -4.63071      7.59697        -0.010450      0.011920     -0.001049
     -5.56259      3.64781      2.53232        -0.009113      0.006235      0.000000
     -5.56259      3.64781      7.59697        -0.010450      0.011920      0.001049
     -4.63071     -2.71593      0.00000         0.029500      0.017681      0.004918
     -4.63071     -2.71593      5.06464         0.029500      0.017681     -0.004918
    -12.90922     -2.71593      0.00000         0.016815      0.011258     -0.001355
     -4.63071      5.56259      5.06464         0.016815      0.011258      0.001355
     -3.00484     -1.13442      1.26616        -0.167017      0.083322     -0.090703
     -3.00484     -1.13442      6.33081        -0.004193     -0.004494     -0.011683
    -11.28336     -1.13442      1.26616         0.001575     -0.001237     -0.000388
     -3.00484      7.14410      6.33081         0.001562      0.000374      0.002867
     -7.14410     -3.00484      3.79848         0.002495      0.000703     -0.001256
      1.13442      5.27368      8.86313         0.006930     -0.003315     -0.008508
     -7.14410      5.27368      3.79848         0.008703     -0.001010     -0.000485
      1.13442     -3.00484      8.86313         0.001002      0.001656      0.002391
     -9.41294      3.00484      3.79848         0.001530     -0.004791      0.006354
     -1.13442     -5.27368      8.86313        -0.001245     -0.004155      0.003569
     -1.13442      3.00484      3.79848        -0.000571     -0.002443      0.000680
     -1.13442      3.00484      8.86313        -0.002958      0.000480     -0.003518
    -13.55220      1.13442      1.26616        -0.000550      0.004434     -0.002876
      3.00484      1.13442      6.33081        -0.001613      0.001078      0.000503
     -5.27368      1.13442      1.26616         0.000471     -0.000415      0.000842
     -5.27368      1.13442      6.33081        -0.000186      0.001263     -0.000877
     -5.27368     -7.14410      3.79848        -0.000550      0.004434      0.002876
      3.00484      1.13442      8.86313        -0.000186      0.001263      0.000877
     -5.27368      1.13442      3.79848         0.000471     -0.000415     -0.000842
     -5.27368      1.13442      8.86313        -0.001613      0.001078     -0.000503
     -9.41294      3.00484      1.26616         0.001530     -0.004791     -0.006354
     -1.13442     -5.27368      6.33081        -0.002958      0.000480      0.003518
     -9.41294     -5.27368      1.26616        -0.000571     -0.002443     -0.000680
     -1.13442      3.00484      6.33081        -0.001245     -0.004155     -0.003569
     -7.14410     -3.00484      1.26616         0.002495      0.000703      0.001256
     -7.14410     -3.00484      6.33081         0.001002      0.001656     -0.002391
     -7.14410      5.27368      1.26616         0.008703     -0.001010      0.000485
      1.13442     -3.00484      6.33081         0.006930     -0.003315      0.008508
     -3.00484     -1.13442      3.79848        -0.167017      0.083322      0.090703
     -3.00484     -1.13442      8.86313         0.001562      0.000374     -0.002867
    -11.28336     -1.13442      3.79848         0.001575     -0.001237      0.000388
      5.27368     -1.13442      8.86313        -0.004193     -0.004494      0.011683
     -1.73137     -1.10343      2.53232         0.328343     -0.631808      0.000000
     -1.71723     -1.11758      7.59697         0.019759      0.009028      0.003081
     -9.99575     -1.11758      2.53232         0.011491      0.010548      0.000000
     -1.71723      7.16094      7.59697         0.019759      0.009028     -0.003081
     -6.56129     -7.16094      2.53232        -0.008102     -0.022267      0.000000
      1.71723      1.11758      7.59697        -0.012116     -0.010571     -0.000089
     -6.56129      1.11758      2.53232        -0.015622     -0.005697      0.000000
     -6.56129      1.11758      7.59697        -0.012116     -0.010571      0.000089
     -9.39609      1.71723      0.00000         0.007767     -0.008753      0.006523
     -9.39609      1.71723      5.06464         0.007767     -0.008753     -0.006523
     -9.39609     -6.56129      0.00000         0.015929     -0.001064     -0.012213
     -1.11758      1.71723      5.06464         0.015929     -0.001064      0.012213
     -7.16094     -1.71723      0.00000        -0.011531      0.012527     -0.002233
     -7.16094     -1.71723      5.06464        -0.011531      0.012527      0.002233
     -7.16094      6.56129      0.00000        -0.031500      0.016731      0.012440
      1.11758     -1.71723      5.06464        -0.031500      0.016731     -0.012440
    -13.53535      2.42203      0.00000         0.010274      0.009283      0.001365
     -5.25683     -5.85649      5.06464         0.010274      0.009283     -0.001365
     -5.25683      2.42203      0.00000         0.005749      0.014249     -0.000901
     -5.25683      2.42203      5.06464         0.005749      0.014249      0.000901
    -10.70055      3.02168      2.53232        -0.020060      0.023302      0.000000
     -2.42203     -5.25683      7.59697        -0.011834      0.006946     -0.004431
     -2.42203      3.02168      2.53232        -0.014156      0.017606      0.000000
     -2.42203      3.02168      7.59697        -0.011834      0.006946      0.004431
     -5.85649     -3.02168      2.53232         0.008328     -0.013869      0.000000
     -5.85649     -3.02168      7.59697         0.006002     -0.008367      0.008800
     -5.85649      5.25683      2.53232        -0.003119     -0.002399      0.000000
      2.42203     -3.02168      7.59697         0.006002     -0.008367     -0.008800
     -3.02168     -2.42203      0.00000        -0.004334     -0.033007     -0.013646
     -3.02168     -2.42203      5.06464        -0.004334     -0.033007      0.013646
    -11.30020     -2.42203      0.00000        -0.011860     -0.012371      0.001533
     -3.02168      5.85649      5.06464        -0.011860     -0.012371     -0.001533
 -----------------------------------------------------------------------------------
    total drift:                               -0.000041      0.000173      0.000008
```

## Frequencies at the wave vectors that the supercell holds, in THz

(0.250, 0.500, 0.500): 1.43 1.43 2.05 2.05 2.07 2.07 2.42 2.42 2.82 2.82 3.08 3.08 3.81 3.81 4.23 4.23 4.67 4.67 4.77 4.77 5.39 5.39 5.81 5.81 5.82 5.82 6.55 6.55 7.31 7.31 7.89 7.89 8.15 8.15 8.28 8.28 8.49 8.49 8.57 8.57 9.15 9.15 10.03 10.03 10.09 10.09 10.56 10.56 16.13 16.13 16.37 16.37 16.59 16.59 17.02 17.02 17.99 17.99 18.59 18.59 20.67 20.67 21.79 21.79 26.78 26.78 27.12 27.12 27.62 27.62 27.67 27.67

(0.500, 0.000, 0.000): 1.75 1.75 2.17 2.17 2.27 2.27 2.33 2.33 2.61 2.61 3.16 3.16 3.59 3.59 4.13 4.13 5.16 5.16 5.62 5.62 5.85 5.85 6.36 6.36 6.70 6.70 6.91 6.91 6.91 6.91 7.10 7.10 7.52 7.52 8.14 8.14 8.41 8.41 8.60 8.60 9.73 9.73 9.76 9.76 9.88 9.88 10.89 10.89 16.74 16.74 17.02 17.02 17.08 17.08 17.45 17.45 18.93 18.93 19.29 19.29 19.88 19.88 20.90 20.90 26.49 26.49 26.53 26.53 27.46 27.46 27.66 27.66

Further known sources of error: the phonons' missing dipole–dipole term.
